# The study of a defect for F2-1: KY6AgAuBr21

Its self-consistent runs, the preliminary ones and those for corrections included. Energies and band edges depend on the cutoff and k-points, and different programs and functionals share no zero. A gap that is reported also takes in k-points off these meshes
| Program | Functional | Cutoff (eV) | Cell | Å³/atom | k-points | Energy (eV) | Band edges on its mesh (eV) | Pressure (GPa) | Largest force (eV/Å) |
| --- | --- | --- | --- | --- | --- | --- | --- | --- | --- |
| Our DFT code | r2scan+rvv10 | 500 | K2Ag2Y12Au2Br42 | 33.520 | 6 | −208261.54218 | 3.0190 6.1575 | −0.047 | 0.0253 |
| Our DFT code | r2scan+rvv10 | 500 | K2Ag2Y12Au2Br42 | 33.374 | 6 | −208261.54561 | 3.0704 6.1901 | 0.000 | 0.0004 |
| Our DFT code | r2scan+rvv10 | 500 | K2Ag2Y12Au2Br42 | 33.374 | 13 | −208261.54567 | 3.0704 6.1791 | 0.000 | 0.0004 |
| Our DFT code | r2scan (the frozen core as stored) | 500 | K2Ag2Y12Au2Br42 | 33.374 | 6 | −208349.55146 | 3.0808 6.2170 | 0.670 | 0.0247 |
| Our DFT code | r2scan (the frozen core as stored) | 500 | K2Ag2Y12Au2Br42 | 33.374 | 13 | −208349.55151 | 3.0808 6.2074 | 0.670 | 0.0246 |
| Our DFT code | r2scan (the frozen core as stored) | 500 | K2Ag2Y12Au2Br42 | 33.374 | 13 | −208349.55151 | 3.0808 6.2074 |  |  |
| Our DFT code | hse06 (the frozen core as stored) | 500 | K2Ag2Y12Au2Br42 | 33.374 | 3 | −207861.78478 | 2.4929 6.5308 |  |  |
| Our DFT code | r2scan (the frozen core as stored) | 500 | K2Ag2Y12Au2Br42 | 33.374 | 7 | −208349.55151 | 3.0808 6.2194 | 0.670 | 0.0246 |
| VASP | r2scan | 420 | K2Ag2Y12Au2Br42 | 33.374 | 7 | −1069.18144 |  | 0.646 | 0.0497 |
| VASP | r2scan+rvv10 | 420 | K2Ag2Y12Au2Br42 | 33.374 | 7 | −1055.14174 |  | 0.050 | 0.0521 |
| Our DFT code | r2scan | 500 | K2Ag2Y12Au2Br42 | 33.374 | 6 | −208349.54659 | 3.0858 6.2222 | 0.694 | 0.0203 |
| Our DFT code | r2scan | 500 | K2Ag2Y12Au2Br42 | 33.374 | 13 | −208349.54665 | 3.0858 6.2123 | 0.693 | 0.0202 |
| Our DFT code | r2scan | 500 | K2Ag2Y12Au2Br42 | 33.374 | 6 | −208349.54659 | 3.0858 6.2222 |  |  |
| VASP | r2scan+rvv10 | 420 | Ag1 | 17.278 | 104 | −21.03347 |  | −1.804 | 0.0000 |
| VASP | r2scan+rvv10 | 420 | Au1 | 17.537 | 104 | −50.38272 |  | −1.647 | 0.0000 |
| VASP | r2scan+rvv10 | 420 | K1 | 76.265 | 35 | −5.71510 |  | −0.081 | 0.0000 |
| VASP | r2scan+rvv10 (spin) | 420 | O2 | 764.940 | 1 | −11.34130 |  | −0.025 | 1.5171 |
| VASP | r2scan+rvv10 | 420 | Y2 | 33.466 | 80 | −40.07791 |  | −0.453 | 0.0000 |
| Our DFT code | r2scan+rvv10 (spin) | 500 | Ag1Br1 | 24.320 | 16 | −10394.54993 | 7.3985 8.6349 | −1.449 | 0.0000 |
| Our DFT code | r2scan+rvv10 | 500 | Ag1Br1 | 23.593 | 10 | −10394.55405 | 7.7668 9.1460 | −0.008 | 0.0000 |
| Our DFT code | r2scan+rvv10 | 500 | Ag1Br1 | 23.593 | 35 | −10394.55781 | 7.8622 9.1450 | −0.060 | 0.0000 |
| Our DFT code | r2scan+rvv10 (spin) | 500 | Y2Br6 | 37.447 | 15 | −24482.44350 | 0.8878 5.2743 | −0.609 | 0.0141 |
| Our DFT code | r2scan+rvv10 | 500 | Y2Br6 | 34.590 | 10 | −24482.50132 | 1.7740 5.9971 | −0.084 | 0.0231 |
| Our DFT code | r2scan+rvv10 | 500 | Y2Br6 | 34.437 | 10 | −24482.50227 | 1.8139 6.0333 | 0.001 | 0.0020 |
| Our DFT code | r2scan+rvv10 | 500 | Y2Br6 | 34.437 | 46 | −24482.50248 | 1.8138 5.9136 | 0.000 | 0.0019 |
| Our DFT code | r2scan+rvv10 (spin) | 500 | Ag2Au2Br8 | 29.422 | 13 | −63860.63802 | 4.4164 4.8893 | −1.136 | 0.1441 |
| Our DFT code | r2scan+rvv10 | 500 | Ag2Au2Br8 | 27.449 | 13 | −63860.73166 | 5.3417 5.7389 | 0.091 | 0.0306 |
| Our DFT code | r2scan+rvv10 | 500 | Ag2Au2Br8 | 27.517 | 13 | −63860.73333 | 5.3186 5.6999 | 0.002 | 0.0009 |
| Our DFT code | r2scan+rvv10 | 500 | Ag2Au2Br8 | 27.517 | 60 | −63860.73723 | 5.3179 5.7004 | −0.002 | 0.0052 |
| Our DFT code | r2scan+rvv10 | 500 | Ag2Au2Br8 | 27.517 | 40 | −63860.73723 | 5.2578 5.7082 | −0.002 | 0.0051 |
| Our DFT code | r2scan+rvv10 (spin) | 420 | Ag2Au2Br8 | 27.517 | 14 | −63859.67410 |  | 0.779 | 0.6275 |
| Our DFT code | r2scan+rvv10 | 420 | Ag2Au2Br8 | 27.517 | 14 | −63860.71009 | 5.3184 5.7006 | 0.000 | 0.0063 |
| Our DFT code | r2scan+rvv10 (spin) | 500 | Y2Br6 | 37.666 | 10 | −24482.43543 | 0.7623 5.3641 | −0.553 | 0.0179 |
| Our DFT code | r2scan+rvv10 | 500 | Y2Br6 | 34.231 | 5 | −24482.51181 | 1.8943 6.1508 | −0.014 | 0.0103 |
| Our DFT code | r2scan+rvv10 | 500 | Y2Br6 | 34.195 | 6 | −24482.51270 | 1.8844 6.1725 | 0.004 | 0.0022 |
| Our DFT code | r2scan+rvv10 | 500 | Y2Br6 | 34.195 | 30 | −24482.51298 | 1.8843 6.1213 | 0.003 | 0.0021 |
| Our DFT code | r2scan+rvv10 (spin) | 500 | Y2Br2O2 | 20.818 | 16 | −14450.39440 | 5.6320 10.6729 | −0.731 | 0.0660 |
| Our DFT code | r2scan+rvv10 | 500 | Y2Br2O2 | 20.120 | 12 | −14450.40668 | 6.1757 11.0720 | −0.030 | 0.0104 |
| Our DFT code | r2scan+rvv10 | 500 | Y2Br2O2 | 20.116 | 12 | −14450.40671 | 6.1781 11.0748 | −0.022 | 0.0070 |
| Our DFT code | r2scan+rvv10 | 500 | Y2Br2O2 | 20.116 | 40 | −14450.40804 | 6.1776 11.0748 | −0.028 | 0.0078 |

Its other runs
| Program | Run | Functional | Cutoff or basis | Atoms | k-mesh | Charge | Energy (eV) | Levels round the gap (eV) |
| --- | --- | --- | --- | --- | --- | --- | --- | --- |
| VASP | supercell | pbesol | 300 eV | 60 | one point |  | −274.14830 | −0.013 0.077 2.867 3.036 |
| VASP | supercell | pbesol | 300 eV | 60 | one point | -1 | −277.70402 | −0.094 −0.022 2.785 2.934 |
| VASP | supercell | pbesol | 300 eV | 60 | one point | -1 | −277.58356 | −0.077 −0.021 2.820 2.927 |
| VASP | supercell | pbesol | 300 eV | 60 | one point | -1 | −277.66247 | −0.089 −0.066 2.801 2.932 |
| VASP | supercell | pbesol | 300 eV | 60 | one point | +1 | −278.02981 | −0.424 −0.197 0.224 2.645 |
| VASP | supercell | pbesol | 300 eV | 60 | one point | +1 | −278.03542 | −0.411 −0.197 0.249 2.648 |
| VASP | supercell | pbesol | 300 eV | 60 | one point | +1 | −277.16700 | −0.056 0.079 1.407 2.885 |
| VASP | supercell | pbesol | 300 eV | 60 | one point | -1 | −277.68553 | −0.089 −0.027 2.794 2.927 |
| VASP | supercell | pbesol | 300 eV | 60 | one point |  | −277.81608 | −0.256 0.017 2.772 2.934; −0.265 −0.134 0.189 2.785 |
| VASP | supercell | pbesol | 300 eV | 60 | one point |  | −277.80310 | −0.287 −0.055 2.812 2.944; −0.305 −0.173 0.141 2.821 |
| VASP | supercell | pbesol | 300 eV | 60 | one point |  | −277.81618 | −0.255 0.012 2.768 2.934; −0.279 −0.133 0.185 2.781 |
| VASP | supercell | r2scan+rvv10 | 420 eV | 60 | one point |  | −1055.15311 | −0.130 −0.062 3.073 3.210 |
| VASP | supercell | r2scan+rvv10 | 420 eV | 60 | one point | -1 | −1047.95678 | −0.255 −0.136 2.999 3.122 |
| VASP | supercell | r2scan+rvv10 | 420 eV | 60 | one point | +1 | −1046.67628 | −0.195 −0.073 1.265 3.095 |
| VASP | supercell | r2scan+rvv10 | 420 eV | 60 | one point |  | −1047.83802 | −0.591 −0.340 3.013 3.124; −0.571 −0.362 −0.062 3.030 |
| VASP | supercell distorted for a carrier | pbesol | 300 eV | 60 | one point | -1 | −277.20723 | 0.318 1.126 2.727 2.865 |
| VASP | supercell distorted for a carrier | pbesol | 300 eV | 60 | one point | -1 | −276.97500 | 0.195 0.385 2.722 2.846 |
| VASP | supercell distorted for a carrier | r2scan+rvv10 | 420 eV | 60 | one point | -1 | −1047.42599 | 0.143 0.965 2.920 3.033 |
| VASP | supercell | pbesol | 300 eV | 60 | one point | -1 | −277.70409 | −0.059 0.032 2.802 2.932 |
| VASP | supercell | pbesol | 300 eV | 60 | one point |  | −274.09576 | 0.048 0.079 2.843 3.031 |
